# A search for the voltage window for S24: Zn4HI7

Its self-consistent runs, the preliminary ones and those for corrections included. Energies and band edges depend on the cutoff and k-points, and different programs and functionals share no zero
| Program | Functional | Cutoff (eV) | Cell | Å³/atom | k-points | Energy (eV) | Pressure (GPa) | Largest force (eV/Å) |
| --- | --- | --- | --- | --- | --- | --- | --- | --- |
| VASP | r2scan+rvv10 (spin) | 500 | H2 | 11.780 | 30 | −6.81535 |  | 0.0908 |
| VASP | r2scan+rvv10 | 600 | H2 | 12.342 | 18 | −6.82594 | −0.005 | 0.0026 |
| VASP | r2scan+rvv10 | 600 | H2 | 92.853 | 18 | −6.81724 | 0.263 | 0.1970 |
| VASP | r2scan+rvv10 | 600 | H2 | 10.020 | 6 | −6.82759 | 0.105 | 0.0569 |
| VASP | r2scan+rvv10 | 600 | H2 | 62.353 | 22 | −6.81759 | 0.245 | 0.1368 |
| VASP | r2scan+rvv10 | 600 | H2 | 10.009 | 6 | −6.82735 | −0.020 | 0.0060 |
| VASP | r2scan+rvv10 (spin) | 500 | Zn16I32 | 40.875 | 3 | −946.56998 |  | 0.0246 |
| VASP | r2scan+rvv10 | 600 | Zn16I32 | 37.110 | 3 | −947.02758 | 0.010 | 0.0021 |
| VASP | r2scan+rvv10 | 600 | Zn16I32 | 37.110 | 5 | −947.13273 | −0.063 | 0.0105 |
| VASP | r2scan+rvv10 (spin) | 500 | Li1I1 | 26.575 | 10 | −31.13830 |  | 0.0000 |
| VASP | r2scan+rvv10 | 600 | Li1I1 | 26.802 | 8 | −31.13117 | −0.007 | 0.0000 |
| VASP | r2scan+rvv10 | 600 | Li1I1 | 26.802 | 20 | −31.14551 | −0.154 | 0.0000 |
| VASP | r2scan+rvv10 (spin) | 500 | Li8Zn4I16 | 31.845 | 5 | −485.85554 |  | 0.0496 |
| VASP | r2scan+rvv10 | 600 | Li8Zn4I16 | 31.392 | 3 | −485.81707 | −0.032 | 0.0129 |
| VASP | r2scan+rvv10 | 600 | Li8Zn4I16 | 31.392 | 10 | −485.93560 | −0.098 | 0.0187 |
